# Thermal conductivity of the lattice: K3AgSe2O6, polymorph F3

The DFT runs are in VASP (r²SCAN+rVV10).

The nominal charges in K3AgSe2O6 are K +1, Ag +1, Se +4 and O -2.

Thermal conductivity of the lattice of polymorph F3, from three-phonon and isotope scattering in the learned potential (phono3py, relaxation times, with the terms between branches)
Polymorph F3's values are those of ordering F3-1 (C2/c, 24 atoms) alone. It stands for 100% of the weight at 300 K, which is its own and that of any other orderings that weren't calculated and are assigned to it. It is periodic, so disorder among the sites isn't included.
| T (K) | Mean over directions (W/(m K)) | Share from coherence between branches |
| --- | --- | --- |
| 100 | 1.84 | 7% |
| 200 | 1.05 | 20% |
| 300 | 0.843 | 30% |
| 600 | 0.646 | 49% |
| 900 | 0.579 | 60% |

At 300 K, in W/(m K)
| Mean | Error bar | Along a | Along b | Along c | Mean with 30 nm grains |
| --- | --- | --- | --- | --- | --- |
| 0.84 | ±0.10 | 1.09 | 0.817 | 0.651 | 0.713 |

Sources of the error bar of F3, added in quadrature
| Source | Arithmetic | Change (W/(m K)) |
| --- | --- | --- |
| Mesh, carried on to an endless one | (0.843 − 0.799)/(∛(294/100) − 1) | 0.102 |
| Range of the constants | 0.817 − 0.799 | 0.018 |
| The potential against DFT, in the particle part | 0.594 × (0.98²/0.99^3.5 − 1) | −0.003 |
| The potential against DFT, in the coherence | 0.249 × (1/√0.99 − 1) | 0.001 |

Diffusivity κ/C and effusivity √(κC) of F3, from the mean conductivity and the harmonic heat capacity
| T (K) | κ (W/(m K)) | C (MJ/(m³ K)) | Diffusivity (mm²/s) | Effusivity (W √s/(m² K)) |
| --- | --- | --- | --- | --- |
| 100 | 1.84 | 1.21 | 1.52 | 1490 |
| 300 | 0.843 | 1.96 | 0.430 | 1280 |
| 600 | 0.646 | 2.24 | 0.289 | 1200 |

The modes of F3 at 300 K, with medians weighted by the heat carried as particles
| Median frequency (THz) | Speed (km/s) | Lifetime (ps) | Mean free path (nm) |
| --- | --- | --- | --- |
| 1.2 | 1.43 | 3.5 | 4.7 |

Anharmonicity of F3
| T (K) | Width ÷ frequency, capped at 100%, mean by heat capacity | Heat capacity in overdamped modes | Anharmonic share of the rms force |
| --- | --- | --- | --- |
| 100 | 1.7% | 0.0% | 19% |
| 300 | 4.7% | 0.0% | 28% |
| 600 | 8.7% | 0.0% | 43% |

The potential's forces over r²SCAN+rVV10's, in a shaken cell of F3
| Part | Ratio | Rms miss |
| --- | --- | --- |
| Harmonic | 0.99 | 3% |
| Anharmonic | 0.98 | 3% |

Limits and warnings
The bar is the mean's alone, and covers the mesh and the range of the third-order constants, and the potential's difference from DFT. It doesn't cover the harmonic supercell's size, four-phonon scattering, the shift of frequencies with temperature or defects, which may matter more.
A screw axis or glide plane pairs bands on the zone's faces. Where the mesh has points there, their heat can be counted as coherence, so that share may be too high and the particle part too low. The total is hardly affected, but the figures for grains and free paths rest on the particle part.
In F3 43% of the rms force at 600 K isn't harmonic, so its values at that temperature and above are rough.
For Ag in F3 48% of the rms force isn't harmonic at 300 K, so that element's motion is rough from there.
No separate long-range electric term is added to the phonons, so the splitting of longitudinal from transverse optical modes is missing at Γ and rough near it.
The values are for a perfect crystal, and assume that the phase survives at each temperature.

Wall time and hardware
The test of anharmonicity, the third-order constants and phono3py's three runs, in the learned potential, for F3 (24 atoms in the cell): 543 s on one H100 and 20 CPU cores, both shared with up to five other calculations.
Three self-consistent points with forces in r²SCAN+rVV10 (VASP, without symmetry), for F3 (24 atoms in the cell): 7 min on 16 CPU cores.


